# A pull to the peak of the stress for S42: BeXe5Cl12

Its self-consistent runs, the preliminary ones and those for corrections included. Energies and band edges depend on the cutoff and k-points, and different programs and functionals share no zero. A gap that is reported also takes in k-points off these meshes
| Program | Functional | Cutoff (eV) | Cell | Å³/atom | k-points | Energy (eV) | Band edges on its mesh (eV) | Pressure (GPa) | Largest force (eV/Å) |
| --- | --- | --- | --- | --- | --- | --- | --- | --- | --- |
| Our DFT code | r2scan+rvv10 | 500 | Be2Xe10Cl24 | 35.510 | 7 | −80302.54419 | −0.0439 2.6731 | −0.000 | 0.0003 |
| Our DFT code | r2scan+rvv10 | 500 | Be2Xe10Cl24 | 35.510 | 20 | −80302.54418 | −0.0428 2.6728 | −0.000 | 0.0002 |
| Our DFT code | r2scan+rvv10 | 500 | Be2Xe10Cl24 | 35.665 | 10 | −80302.54133 | −0.0831 2.6318 | −0.038 | 0.0009 |
| Our DFT code | r2scan+rvv10 | 500 | Be2Xe10Cl24 | 36.022 | 10 | −80302.53587 | −0.1684 2.5600 | −0.098 | 0.0005 |
| Our DFT code | r2scan+rvv10 | 500 | Be2Xe10Cl24 | 36.022 | 10 | −80302.53713 | −0.1571 2.5616 | −0.093 | 0.0004 |
| Our DFT code | r2scan+rvv10 | 500 | Be2Xe10Cl24 | 35.663 | 10 | −80302.53967 | −0.0711 2.6365 | −0.035 | 0.0005 |
| Our DFT code | r2scan+rvv10 | 500 | Be2Xe10Cl24 | 35.663 | 10 | −80302.54070 | −0.0801 2.6317 | −0.037 | 0.0004 |
| Our DFT code | r2scan+rvv10 | 500 | Be2Xe10Cl24 | 35.663 | 10 | −80302.53842 | −0.0853 2.6268 | −0.031 | 0.0005 |
| Our DFT code | r2scan+rvv10 | 500 | Be2Xe10Cl24 | 35.548 | 10 | −80302.54194 | −0.0533 2.6563 | −0.018 | 0.0014 |
| Our DFT code | r2scan+rvv10 | 500 | Be2Xe10Cl24 | 35.628 | 10 | −80302.51183 | −0.0853 2.6082 | −0.074 | 0.0002 |
| Our DFT code | r2scan+rvv10 | 500 | Be2Xe10Cl24 | 35.575 | 10 | −80302.51897 | −0.0633 2.6369 | −0.065 | 0.0016 |
| Our DFT code | r2scan+rvv10 | 500 | Be2Xe10Cl24 | 35.592 | 10 | −80302.51931 | −0.0633 2.6287 | −0.068 | 0.0004 |
| Our DFT code | r2scan+rvv10 | 500 | Be2Xe10Cl24 | 35.586 | 10 | −80302.51933 | −0.0593 2.6301 | −0.067 | 0.0010 |
| Our DFT code | r2scan+rvv10 | 500 | Be2Xe10Cl24 | 35.512 | 10 | −80302.38155 | 0.0709 2.6998 | −0.127 | 0.0005 |
| Our DFT code | r2scan+rvv10 | 500 | Be2Xe10Cl24 | 35.912 | 10 | −80302.40261 | −0.0895 2.6084 | −0.204 | 0.0010 |
| Our DFT code | r2scan+rvv10 | 500 | Be2Xe10Cl24 | 35.839 | 10 | −80302.40315 | −0.0666 2.6221 | −0.194 | 0.0008 |
| Our DFT code | r2scan+rvv10 | 500 | Be2Xe10Cl24 | 36.020 | 10 | −80302.17597 | −0.0691 2.6211 | −0.316 | 0.0012 |
| Our DFT code | r2scan+rvv10 | 500 | Be2Xe10Cl24 | 36.085 | 10 | −80302.17583 | −0.0885 2.6087 | −0.325 | 0.0018 |
| Our DFT code | r2scan+rvv10 | 500 | Be2Xe10Cl24 | 36.267 | 10 | −80301.84109 | −0.1017 2.6012 | −0.446 | 0.0008 |
| Our DFT code | r2scan+rvv10 | 500 | Be2Xe10Cl24 | 36.354 | 10 | −80301.84127 | −0.1242 2.5849 | −0.458 | 0.0018 |
| Our DFT code | r2scan+rvv10 | 500 | Be2Xe10Cl24 | 36.563 | 10 | −80301.43974 | −0.1650 2.5203 | −0.579 | 0.0005 |
| Our DFT code | r2scan+rvv10 | 500 | Be2Xe10Cl24 | 36.384 | 10 | −80301.44503 | −0.1203 2.5345 | −0.560 | 0.0013 |
| Our DFT code | r2scan+rvv10 | 500 | Be2Xe10Cl24 | 36.437 | 10 | −80301.44452 | −0.1320 2.5270 | −0.565 | 0.0007 |
| Our DFT code | r2scan+rvv10 | 500 | Be2Xe10Cl24 | 36.442 | 10 | −80301.53061 | −0.1458 2.1749 | −0.063 | 0.0008 |
| Our DFT code | r2scan+rvv10 | 500 | Be2Xe10Cl24 | 36.334 | 10 | −80301.55839 | −0.1179 2.1827 | −0.054 | 0.0004 |
| Our DFT code | r2scan+rvv10 | 500 | Be2Xe10Cl24 | 36.139 | 10 | −80301.58710 | −0.0552 2.2497 | −0.018 | 0.0013 |
| Our DFT code | r2scan+rvv10 | 500 | Be2Xe10Cl24 | 35.896 | 10 | −80301.57250 | −0.0009 2.3017 | 0.037 | 0.0016 |
| Our DFT code | r2scan+rvv10 | 500 | Be2Xe10Cl24 | 36.205 | 10 | −80301.59014 | −0.0671 2.2398 | −0.027 | 0.0006 |
| Our DFT code | r2scan+rvv10 | 500 | Be2Xe10Cl24 | 36.267 | 10 | −80301.59042 | −0.0809 2.2274 | −0.037 | 0.0004 |
| Our DFT code | r2scan+rvv10 | 500 | Be2Xe10Cl24 | 36.329 | 10 | −80301.59055 | −0.0949 2.2148 | −0.047 | 0.0003 |
| Our DFT code | r2scan+rvv10 | 500 | Be2Xe10Cl24 | 36.405 | 10 | −80301.66108 | −0.1225 2.5535 | −0.512 | 0.0008 |
| Our DFT code | r2scan+rvv10 | 500 | Be2Xe10Cl24 | 36.247 | 10 | −80301.66494 | −0.0831 2.5717 | −0.495 | 0.0005 |
| Our DFT code | r2scan+rvv10 | 500 | Be2Xe10Cl24 | 36.299 | 10 | −80301.66438 | −0.0951 2.5645 | −0.501 | 0.0013 |
| Our DFT code | r2scan+rvv10 | 500 | Be2Xe10Cl24 | 36.449 | 10 | −80301.20275 | −0.1423 2.4986 | −0.611 | 0.0003 |
| Our DFT code | r2scan+rvv10 | 500 | Be2Xe10Cl24 | 36.609 | 10 | −80301.20230 | −0.1808 2.4824 | −0.630 | 0.0004 |
| Our DFT code | r2scan+rvv10 | 500 | Be2Xe10Cl24 | 36.524 | 10 | −80301.32607 | −0.1562 2.5041 | −0.598 | 0.0004 |
| Our DFT code | r2scan+rvv10 | 500 | Be2Xe10Cl24 | 36.690 | 10 | −80301.07365 | −0.2054 2.4634 | −0.659 | 0.0003 |
